# The study of a defect in HSE06 for S1: Se4Si3Cl4

Its self-consistent runs, the preliminary ones and those for corrections included. Energies and band edges depend on the cutoff and k-points, and different programs and functionals share no zero. A gap that is reported also takes in k-points off these meshes
| Program | Functional | Cutoff (eV) | Cell | Å³/atom | k-points | Energy (eV) | Band edges on its mesh (eV) | Pressure (GPa) | Largest force (eV/Å) |
| --- | --- | --- | --- | --- | --- | --- | --- | --- | --- |
| Our DFT code | r2scan+rvv10 | 500 | Si6Se8Cl8 | 27.720 | 10 | −56329.35491 | 3.1159 6.1272 | −0.001 | 0.0488 |
| Our DFT code | r2scan+rvv10 | 500 | Si6Se8Cl8 | 27.531 | 10 | −56329.36023 | 3.1891 6.1422 | 0.000 | 0.0002 |
| Our DFT code | r2scan+rvv10 | 500 | Si6Se8Cl8 | 27.531 | 31 | −56329.36104 | 3.2138 6.1412 | −0.000 | 0.0010 |
| Our DFT code | r2scan (the frozen core as stored) | 500 | Si6Se8Cl8 | 27.531 | 10 | −56348.08408 | 3.1997 6.1721 | 0.523 | 0.0667 |
| Our DFT code | r2scan (the frozen core as stored) | 500 | Si6Se8Cl8 | 27.531 | 31 | −56348.08484 | 3.2240 6.1709 | 0.522 | 0.0666 |
| Our DFT code | r2scan (the frozen core as stored) | 500 | Si6Se8Cl8 | 27.531 | 31 | −56348.08484 | 3.2240 6.1709 |  |  |
| Our DFT code | hse06 (the frozen core as stored) | 500 | Si6Se8Cl8 | 27.531 | 6 | −56241.74473 | 2.8222 6.3837 |  |  |
| Our DFT code | r2scan (the frozen core as stored) | 500 | Si6Se8Cl8 | 27.531 | 20 | −56348.08472 | 3.2043 6.2333 | 0.522 | 0.0666 |
| VASP | r2scan | 330 | Si6Se8Cl8 | 27.531 | 20 | −235.82722 |  | 0.450 | 0.0953 |
| VASP | r2scan+rvv10 | 330 | Si6Se8Cl8 | 27.531 | 20 | −232.19145 |  | −0.082 | 0.0455 |
| Our DFT code | r2scan | 500 | Si6Se8Cl8 | 27.531 | 10 | −56348.09668 | 3.2038 6.1804 | 0.592 | 0.0490 |
| Our DFT code | r2scan | 500 | Si6Se8Cl8 | 27.531 | 31 | −56348.09744 | 3.2280 6.1793 | 0.591 | 0.0483 |
| Our DFT code | r2scan | 500 | Si6Se8Cl8 | 27.531 | 10 | −56348.09668 | 3.2038 6.1804 |  |  |

Its other runs
| Program | Run | Functional | Cutoff or basis | Atoms | k-mesh | Charge | Energy (eV) | Levels round the gap (eV) |
| --- | --- | --- | --- | --- | --- | --- | --- | --- |
| VASP | supercell | pbesol | 300 eV | 66 | one point |  | −294.97430 | 1.365 1.390 4.087 4.244 |
| VASP | supercell | pbesol | 300 eV | 65 | one point | +2 | −292.58686 | 1.017 1.093 2.806 3.159 |
| VASP | supercell | pbesol | 300 eV | 65 | one point | +2 | −292.99023 | 1.006 1.060 3.068 3.420 |
| VASP | supercell | pbesol | 300 eV | 65 | one point | +2 | −292.52245 | 1.001 1.059 2.501 3.175 |
| VASP | supercell | pbesol | 300 eV | 65 | one point |  | −289.54756 | 1.271 1.374 3.729 3.955 |
| VASP | supercell | pbesol | 300 eV | 65 | one point |  | −289.54630 | 1.262 1.365 3.713 3.946 |
| VASP | supercell | pbesol | 300 eV | 65 | one point |  | −289.54690 | 1.265 1.368 3.723 3.953 |
| VASP | supercell | pbesol | 300 eV | 65 | one point | -2 | −283.02248 | 1.946 2.939 4.190 4.363 |
| VASP | supercell | pbesol | 300 eV | 65 | one point | -2 | −283.01997 | 1.967 2.955 4.183 4.356 |
| VASP | supercell | pbesol | 300 eV | 65 | one point | -2 | −283.02304 | 1.959 2.936 4.183 4.360 |
| VASP | supercell | pbesol | 300 eV | 65 | one point |  | −287.30645 | 1.490 2.573 3.541 3.795 |
| VASP | supercell | pbesol | 300 eV | 65 | one point | -1 | −286.19594 | 1.587 2.990 4.110 4.240; 1.521 1.615 3.438 4.125 |
| VASP | supercell | pbesol | 300 eV | 65 | one point | -1 | −286.19596 | 1.611 3.014 4.112 4.247; 1.528 1.639 3.462 4.125 |
| VASP | supercell | pbesol | 300 eV | 65 | one point | -1 | −286.19463 | 1.591 3.028 4.112 4.237; 1.520 1.618 3.473 4.127 |
| VASP | supercell | pbesol | 300 eV | 65 | one point | +1 | −290.27401 | 1.200 2.401 3.386 3.625; 1.161 1.237 2.977 3.393 |
| VASP | supercell | pbesol | 300 eV | 65 | one point | +1 | −290.84339 | 1.084 1.135 3.560 3.698; 1.096 1.156 1.228 3.577 |
| VASP | supercell | pbesol | 300 eV | 65 | one point | +1 | −290.27398 | 1.201 2.403 3.385 3.626; 1.161 1.239 2.978 3.392 |
| VASP | supercell | r2scan+rvv10 | 330 eV | 66 | one point |  | −696.53460 | 1.112 1.131 4.254 4.455 |
| VASP | supercell | r2scan+rvv10 | 330 eV | 65 | one point | +2 | −683.22516 | 0.736 0.787 3.094 3.530 |
| VASP | supercell | r2scan+rvv10 | 330 eV | 65 | one point |  | −680.42252 | 1.024 1.130 3.847 4.085 |
| VASP | supercell | r2scan+rvv10 | 330 eV | 65 | one point | -2 | −673.87525 | 1.845 2.897 4.352 4.538 |
| VASP | supercell | r2scan+rvv10 | 330 eV | 65 | one point | -1 | −677.13227 | 1.393 2.849 4.272 4.409; 1.313 1.427 3.725 4.297 |
| VASP | supercell | r2scan+rvv10 | 330 eV | 65 | one point | +1 | −681.49094 | 0.832 0.880 3.670 3.809; 0.866 0.901 1.040 3.688 |
| VASP | supercell | pbesol | 300 eV | 66 | one point |  | −294.96977 | 1.353 1.381 4.082 4.245 |
| VASP | supercell | hse06 | 330 eV | 65 | one point | +2 | −337.59056 | 0.369 0.425 3.348 3.797 |
| VASP | supercell | hse06 | 330 eV | 66 | one point |  | −340.82879 | 0.744 0.769 4.537 4.715 |
| VASP | supercell | hse06 | 330 eV | 65 | one point | +1 | −335.55059 | 0.496 0.562 3.906 4.059; 0.553 0.587 1.079 3.927 |
| VASP | supercell | hse06 | 330 eV | 65 | one point |  | −334.63729 | 0.670 0.774 4.114 4.378 |
| VASP | supercell | hse06 | 330 eV | 65 | one point | -1 | −331.21201 | 1.043 2.687 4.559 4.702; 0.978 1.082 3.913 4.582 |
| VASP | supercell | hse06 | 330 eV | 65 | one point | -2 | −327.90524 | 1.531 2.683 4.629 4.813 |
